# A search for the easiest sulfiding for F1-3: K4TlSb6AuO18

Its self-consistent runs, the preliminary ones and those for corrections included. Energies and band edges depend on the cutoff and k-points, and different programs and functionals share no zero
| Program | Functional | Cutoff (eV) | Cell | Å³/atom | k-points | Energy (eV) | Pressure (GPa) | Largest force (eV/Å) |
| --- | --- | --- | --- | --- | --- | --- | --- | --- |
| VASP | r2scan+rvv10 (spin) | 500 | K2Sb10O26 | 13.187 | 7 | −481.03727 |  | 0.1068 |
| VASP | r2scan+rvv10 | 600 | K2Sb10O26 | 13.043 | 5 | −481.06707 | 0.139 | 0.0294 |
| VASP | r2scan+rvv10 | 600 | K2Sb10O26 | 13.043 | 22 | −481.07712 | 0.081 | 0.0222 |
| VASP | r2scan+rvv10 (spin) | 500 | K12Sb12O36 | 14.912 | 4 | −719.39823 |  | 0.0498 |
| VASP | r2scan+rvv10 | 600 | K12Sb12O36 | 14.719 | 2 | −719.47299 | 0.038 | 0.0077 |
| VASP | r2scan+rvv10 | 600 | K12Sb12O36 | 14.719 | 6 | −719.48760 | −0.102 | 0.0049 |
| VASP | r2scan+rvv10 (spin) | 500 | Tl4Sb4O16 | 12.644 | 8 | −435.24542 |  | 0.0971 |
| VASP | r2scan+rvv10 | 600 | Tl4Sb4O16 | 12.521 | 8 | −435.26666 | 0.024 | 0.0085 |
| VASP | r2scan+rvv10 | 600 | Tl4Sb4O16 | 12.521 | 25 | −435.28038 | 0.050 | 0.0083 |
| VASP | r2scan+rvv10 (spin) | 500 | Tl2Sb2O6 | 18.069 | 8 | −204.62091 |  | 0.0563 |
| VASP | r2scan+rvv10 | 600 | Tl2Sb2O6 | 17.314 | 5 | −204.64826 | 0.075 | 0.0045 |
| VASP | r2scan+rvv10 | 600 | Tl2Sb2O6 | 17.314 | 35 | −204.64889 | 0.050 | 0.0059 |
| VASP | r2scan+rvv10 | 600 | S1H2 | 650.000 | 1 | −14.82476 | −0.001 | 0.0001 |
| VASP | r2scan+rvv10 | 600 | O1H2 | 650.000 | 1 | −15.06425 | −0.002 | 0.0013 |
| VASP | r2scan+rvv10 | 600 | O1H2 | 650.000 | 1 | −15.06426 | −0.002 | 0.0012 |
| VASP | r2scan+rvv10 (spin) | 500 | K8S4O16 | 15.361 | 6 | −247.31934 |  | 0.0981 |
| VASP | r2scan+rvv10 | 600 | K8S4O16 | 14.863 | 5 | −247.46125 | 0.054 | 0.0053 |
| VASP | r2scan+rvv10 | 600 | K8S4O16 | 14.863 | 16 | −247.46130 | 0.029 | 0.0070 |
| VASP | r2scan+rvv10 (spin) | 500 | K2Sb10O16 | 17.871 | 7 | −404.52740 |  | 0.1401 |
| VASP | r2scan+rvv10 | 600 | K2Sb10O16 | 17.265 | 6 | −404.63274 | −0.047 | 0.0174 |
| VASP | r2scan+rvv10 | 600 | K2Sb10O16 | 17.265 | 26 | −404.62652 | −0.079 | 0.0177 |
| VASP | r2scan+rvv10 (spin) | 500 | O8Sb4Tl4 | 21.134 | 8 | −377.29358 |  | 0.0852 |
| VASP | r2scan+rvv10 | 600 | O8Sb4Tl4 | 19.842 | 5 | −377.34311 | 0.072 | 0.0124 |
| VASP | r2scan+rvv10 | 600 | O8Sb4Tl4 | 19.842 | 22 | −377.37911 | 0.014 | 0.0393 |
| VASP | r2scan+rvv10 (spin) | 500 | Sb8O12 | 16.799 | 8 | −300.57748 |  | 0.0782 |
| VASP | r2scan+rvv10 | 600 | Sb8O12 | 16.340 | 6 | −300.61836 | 0.065 | 0.0147 |
| VASP | r2scan+rvv10 | 600 | Sb8O12 | 16.340 | 18 | −300.62716 | 0.031 | 0.0148 |
| VASP | r2scan+rvv10 (spin) | 500 | K4Sb12O20 | 19.321 | 5 | −508.10743 |  | 0.1156 |
| VASP | r2scan+rvv10 | 600 | K4Sb12O20 | 17.955 | 4 | −508.35662 | −0.042 | 0.0063 |
| VASP | r2scan+rvv10 | 600 | K4Sb12O20 | 17.955 | 17 | −508.35582 | −0.036 | 0.0062 |
